# More states and competing phases in DFT: Sr5Ge2Cl2

DFT here is VASP in r²SCAN+rVV10.

S31, as DFT relaxed it:
P212121; a 8.943, b 9.093, c 13.431, α 90.0, β 90.0, γ 90.0
Sr 4a 0.963 0.365 0.104
Sr 4a 0.801 0.730 0.170
Sr 4a 0.311 0.124 0.628
Sr 4a 0.344 0.531 0.039
Sr 4a 0.929 0.897 0.685
Ge 4a 0.982 0.164 0.535
Ge 4a 0.407 0.437 0.781
Cl 4a 0.132 0.063 0.836
Cl 4a 0.784 0.284 0.910
Sr has 5 or 6 Ge/Cl at 2.99–3.61 Å.

The relaxation of S31 on the coarser k-mesh, printed by the script:
step   energy/eV  volume/Å³  force/(eV/Å)  pressure/GPa  cycles
   1  -594.09552   1085.892        0.0834         0.258      10
   2  -594.07971   1107.743        0.0796        -0.397      13
   3  -594.11426    1092.13         0.027        -0.017      22

VASP's OSZICAR for S31, on the final 3×3×2 k-mesh:
       N       E                     dE             d eps       ncg     rms          rms(c)
DAV:   1    -0.594419249514E+03   -0.59442E+03   -0.11966E+01  3912   0.131E+01    0.605E+01
DAV:   2    -0.594256029655E+03    0.16322E+00   -0.84239E-01  5360   0.489E+00    0.346E+01
DAV:   3    -0.594247216192E+03    0.88135E-02   -0.70946E-01  4928   0.266E+00    0.507E+00
DAV:   4    -0.594227964789E+03    0.19251E-01   -0.19712E-01  5400   0.219E+00    0.432E+00
DAV:   5    -0.594230707115E+03   -0.27423E-02   -0.20410E-02  6080   0.403E-01    0.333E-01
DAV:   6    -0.594230602741E+03    0.10437E-03   -0.54523E-04  4256   0.960E-02    0.607E-01
DAV:   7    -0.594230449639E+03    0.15310E-03   -0.41701E-04  4624   0.106E-01    0.344E-02
DAV:   8    -0.594230429787E+03    0.19852E-04   -0.36878E-05  3248   0.229E-02    0.216E-02
DAV:   9    -0.594230428566E+03    0.12208E-05   -0.53308E-06  2368   0.129E-02
   1 F= -.59423043E+03 E0= -.59423043E+03  d E =-.387248E-26

S19, as DFT relaxed it:
P21/c; a 16.607, b 9.017, c 7.417, α 90.0, β 90.4, γ 90.0
Sr 4e 0.381 0.611 0.805
Sr 4e 0.117 0.389 0.808
Sr 4e 0.944 0.274 0.503
Sr 4e 0.750 0.996 0.187
Sr 4e 0.446 0.273 0.496
Ge 4e 0.934 0.943 0.263
Ge 4e 0.567 0.056 0.265
Cl 4e 0.709 0.826 0.799
Cl 4e 0.795 0.179 0.767
Sr has 5 or 6 Ge/Cl at 3.03–3.48 Å.

The relaxation of S19 on the coarser k-mesh, printed by the script:
step   energy/eV  volume/Å³  force/(eV/Å)  pressure/GPa  cycles
   1  -594.40418   1106.724        0.0925         0.237      10
   2  -594.38952   1126.898        0.0872        -0.281      16
   3  -594.42042   1109.362        0.0833         0.104      16
   4  -594.43106    1114.58        0.0527        -0.103      18
   5  -594.44006   1110.535        0.0212         0.025      17

VASP's OSZICAR for S19, on the final 3×3×2 k-mesh:
       N       E                     dE             d eps       ncg     rms          rms(c)
DAV:   1    -0.594774148025E+03   -0.59477E+03   -0.11889E+01  3900   0.132E+01    0.596E+01
DAV:   2    -0.594614205725E+03    0.15994E+00   -0.83991E-01  5328   0.501E+00    0.340E+01
DAV:   3    -0.594608783954E+03    0.54218E-02   -0.66795E-01  4876   0.259E+00    0.463E+00
DAV:   4    -0.594590458336E+03    0.18326E-01   -0.16424E-01  5456   0.197E+00    0.351E+00
DAV:   5    -0.594592836147E+03   -0.23778E-02   -0.20905E-02  6004   0.354E-01    0.490E-01
DAV:   6    -0.594592649947E+03    0.18620E-03   -0.90833E-04  5112   0.170E-01    0.216E-01
DAV:   7    -0.594592537785E+03    0.11216E-03   -0.17516E-04  4220   0.672E-02    0.181E-01
DAV:   8    -0.594592516178E+03    0.21607E-04   -0.22158E-05  2680   0.236E-02    0.222E-02
DAV:   9    -0.594592517774E+03   -0.15960E-05   -0.49874E-06  2320   0.149E-02
   1 F= -.59459252E+03 E0= -.59459252E+03  d E =-.522693E-18

S21, as DFT relaxed it:
P21/c; a 16.604, b 9.015, c 7.419, α 90.0, β 90.4, γ 90.0
Sr 4e 0.381 0.611 0.805
Sr 4e 0.117 0.389 0.808
Sr 4e 0.944 0.274 0.503
Sr 4e 0.750 0.996 0.187
Sr 4e 0.446 0.274 0.496
Ge 4e 0.934 0.943 0.263
Ge 4e 0.567 0.056 0.266
Cl 4e 0.709 0.827 0.800
Cl 4e 0.795 0.179 0.766
Sr has 5 or 6 Ge/Cl at 3.03–3.48 Å.

The relaxation of S21 on the coarser k-mesh, printed by the script:
step   energy/eV  volume/Å³  force/(eV/Å)  pressure/GPa  cycles
   1  -594.40418   1106.724        0.0925         0.237      10
   2  -594.39024   1126.773        0.0865        -0.275      15
   3  -594.41862   1109.077        0.0902         0.113      17
   4  -594.43113   1114.562        0.0494        -0.108      14
   5   -594.4403   1110.367        0.0208         0.018      18

VASP's OSZICAR for S21, on the final 3×3×2 k-mesh:
       N       E                     dE             d eps       ncg     rms          rms(c)
DAV:   1    -0.594774037856E+03   -0.59477E+03   -0.11788E+01  3916   0.131E+01    0.593E+01
DAV:   2    -0.594614650144E+03    0.15939E+00   -0.83412E-01  5344   0.498E+00    0.339E+01
DAV:   3    -0.594609200505E+03    0.54496E-02   -0.66847E-01  4880   0.256E+00    0.459E+00
DAV:   4    -0.594590794516E+03    0.18406E-01   -0.17104E-01  5408   0.199E+00    0.370E+00
DAV:   5    -0.594593314478E+03   -0.25200E-02   -0.20962E-02  5992   0.354E-01    0.409E-01
DAV:   6    -0.594593112695E+03    0.20178E-03   -0.84862E-04  4896   0.164E-01    0.252E-01
DAV:   7    -0.594592993220E+03    0.11948E-03   -0.19649E-04  4400   0.727E-02    0.257E-01
DAV:   8    -0.594592972445E+03    0.20775E-04   -0.43690E-05  3280   0.243E-02    0.254E-02
DAV:   9    -0.594592967694E+03    0.47512E-05   -0.43357E-06  2320   0.120E-02
   1 F= -.59459297E+03 E0= -.59459297E+03  d E =-.666173E-11

S8, as DFT relaxed it:
P-1; a 8.898, b 11.717, c 11.744, α 98.9, β 103.6, γ 103.6
Sr 2i 0.603 0.661 0.379
Sr 2i 0.392 0.618 0.841
Sr 2i 0.726 0.010 0.401
Sr 2i 0.273 0.599 0.490
Sr 2i 0.006 0.734 0.737
Sr 2i 0.997 0.753 0.264
Sr 2i 0.382 0.835 0.117
Sr 2i 0.615 0.883 0.667
Sr 2i 0.737 0.519 0.906
Sr 2i 0.265 0.094 0.982
Ge 2i 0.371 0.886 0.829
Ge 2i 0.630 0.671 0.115
Ge 2i 0.633 0.614 0.670
Ge 2i 0.370 0.831 0.388
Cl 2i 0.077 0.154 0.490
Cl 2i 0.920 0.515 0.353
Cl 2i 0.091 0.634 0.959
Cl 2i 0.910 0.043 0.863
Sr has 5 or 6 Ge/Cl at 2.99–3.50 Å.

The relaxation of S8 on the coarser k-mesh, printed by the script:
step   energy/eV  volume/Å³  force/(eV/Å)  pressure/GPa  cycles
   1  -593.96448   1123.563        0.0892         0.156       9
   2  -593.94842   1146.108        0.0808        -0.338      13
   3  -593.98193   1129.106        0.0473         0.038      15
   4  -593.97643   1130.559         0.069        -0.088      15
   5  -593.98511   1127.908        0.0092         0.044      18

VASP's OSZICAR for S8, on the final 3×2×2 k-mesh:
       N       E                     dE             d eps       ncg     rms          rms(c)
DAV:   1    -0.594787733846E+03   -0.59479E+03   -0.11744E+01  3848   0.130E+01    0.592E+01
DAV:   2    -0.594635058850E+03    0.15267E+00   -0.81167E-01  5408   0.494E+00    0.338E+01
DAV:   3    -0.594630399658E+03    0.46592E-02   -0.63038E-01  4960   0.251E+00    0.472E+00
DAV:   4    -0.594612494456E+03    0.17905E-01   -0.16109E-01  5512   0.195E+00    0.365E+00
DAV:   5    -0.594615002786E+03   -0.25083E-02   -0.19732E-02  6024   0.344E-01    0.390E-01
DAV:   6    -0.594614828424E+03    0.17436E-03   -0.77931E-04  5080   0.157E-01    0.221E-01
DAV:   7    -0.594614721127E+03    0.10730E-03   -0.14993E-04  4256   0.619E-02    0.124E-01
DAV:   8    -0.594614713158E+03    0.79700E-05   -0.15559E-05  2544   0.219E-02
   1 F= -.59461471E+03 E0= -.59461471E+03  d E =-.206915E-15

S20, as DFT relaxed it:
Pc; a 16.617, b 9.017, c 7.407, α 90.0, β 90.1, γ 90.0
Sr 2a 0.882 0.361 0.395
Sr 2a 0.617 0.861 0.888
Sr 2a 0.382 0.639 0.277
Sr 2a 0.118 0.139 0.784
Sr 2a 0.054 0.477 0.094
Sr 2a 0.443 0.978 0.585
Sr 2a 0.944 0.977 0.585
Sr 2a 0.555 0.478 0.079
Sr 2a 0.250 0.747 0.771
Sr 2a 0.749 0.251 0.902
Ge 2a 0.067 0.193 0.353
Ge 2a 0.433 0.693 0.845
Ge 2a 0.932 0.693 0.326
Ge 2a 0.567 0.194 0.819
Cl 2a 0.294 0.928 0.355
Cl 2a 0.793 0.927 0.807
Cl 2a 0.209 0.424 0.890
Cl 2a 0.708 0.576 0.789
Sr has 5 or 6 Ge/Cl at 3.02–3.49 Å.

The relaxation of S20 on the coarser k-mesh, printed by the script:
step   energy/eV  volume/Å³  force/(eV/Å)  pressure/GPa  cycles
   1  -594.40476   1105.339        0.0778         0.244      10
   2  -594.38326   1126.643        0.0762        -0.299      17
   3  -594.43752   1108.592        0.0299         0.063      16
   4    -594.443   1109.846        0.0178        -0.027      17

VASP's OSZICAR for S20, on the final 3×3×2 k-mesh:
       N       E                     dE             d eps       ncg     rms          rms(c)
DAV:   1    -0.594769878391E+03   -0.59477E+03   -0.11788E+01  3824   0.130E+01    0.594E+01
DAV:   2    -0.594614370453E+03    0.15551E+00   -0.82392E-01  5312   0.494E+00    0.339E+01
DAV:   3    -0.594608617264E+03    0.57532E-02   -0.66805E-01  4868   0.257E+00    0.459E+00
DAV:   4    -0.594590281769E+03    0.18335E-01   -0.17176E-01  5400   0.200E+00    0.371E+00
DAV:   5    -0.594592839881E+03   -0.25581E-02   -0.20949E-02  6000   0.357E-01    0.392E-01
DAV:   6    -0.594592642167E+03    0.19771E-03   -0.77987E-04  4904   0.158E-01    0.222E-01
DAV:   7    -0.594592522571E+03    0.11960E-03   -0.19171E-04  4150   0.735E-02    0.239E-01
DAV:   8    -0.594592497960E+03    0.24611E-04   -0.35950E-05  3224   0.247E-02    0.884E-03
DAV:   9    -0.594592501640E+03   -0.36794E-05   -0.35745E-06  2316   0.104E-02
   1 F= -.59459250E+03 E0= -.59459250E+03  d E =-.145809E-21

S25, as DFT relaxed it:
Cmce; a 7.340, b 16.661, c 9.094, α 90.0, β 90.0, γ 90.0
Sr 4b 0.000 0.000 0.500
Sr 8f 0.000 0.865 0.886
Sr 8e 0.750 0.809 0.250
Ge 8f 0.000 0.815 0.555
Cl 8f 0.000 0.544 0.677
Sr has 4 or 6 Ge/Cl at 3.03–3.37 Å.

The relaxation of S25 on the coarser k-mesh, printed by the script:
step   energy/eV  volume/Å³  force/(eV/Å)  pressure/GPa  cycles
   1  -297.15725    553.819        0.0512         0.245      11
   2  -297.14558    564.955        0.0472         -0.34      18
   3  -297.16337    556.065        0.0088         0.008      16

VASP's OSZICAR for S25, on the final 4×3×3 k-mesh:
       N       E                     dE             d eps       ncg     rms          rms(c)
DAV:   1    -0.297394026102E+03   -0.29739E+03   -0.69137E+00  3968   0.160E+01    0.399E+01
DAV:   2    -0.297219645698E+03    0.17438E+00   -0.76022E-01  4440   0.562E+00    0.256E+01
DAV:   3    -0.297216119154E+03    0.35265E-02   -0.52978E-01  4256   0.379E+00    0.801E+00
DAV:   4    -0.297196954970E+03    0.19164E-01   -0.16814E-01  4776   0.246E+00    0.417E+00
DAV:   5    -0.297198121874E+03   -0.11669E-02   -0.13046E-02  4960   0.569E-01    0.482E-01
DAV:   6    -0.297198114038E+03    0.78359E-05   -0.66440E-04  5080   0.100E-01    0.219E-01
DAV:   7    -0.297197976951E+03    0.13709E-03   -0.66386E-04  4408   0.128E-01    0.134E-01
DAV:   8    -0.297197997794E+03   -0.20843E-04   -0.89315E-05  4216   0.429E-02    0.105E-01
DAV:   9    -0.297197996174E+03    0.16203E-05   -0.10985E-05  2760   0.147E-02
   1 F= -.29719800E+03 E0= -.29719800E+03  d E =-.100599E-11
